# Local structure and the atoms' vibrations: Ga2Sb5F21, polymorph S6

The nominal charges in Ga2Sb5F21 are Ga +3, Sb +3 and F -1.

Local structure and the atoms' vibrations of polymorph S6: near contacts, from the learned potential's harmonic phonons
| Pair | Contacts in the primitive cell | Mean length (Å) | Static variance (Å²) | Thermal σ² at 20 K (Å²) | At 300 K | Range of lengths (Å) | Range of σ² at 300 K |
| --- | --- | --- | --- | --- | --- | --- | --- |
| Ga–F | 24 | 1.888 | 0.0013 | 0.0026 | 0.0037 | 1.816 to 1.948 | 0.0026 to 0.0050 |
| Sb–F | 36 | 2.007 | 0.0096 | 0.0024 | 0.0038 | 1.878 to 2.178 | 0.0018 to 0.0075 |

The atoms' vibrations in S6, where β is the reduced partition function ratio for a nominal isotope one unit heavier than the element's mean mass
| Element | Kinetic energy at 300 K (meV) | Mean force constant (N/m) | 1000 ln β per mass unit at 300 K | At 600 K |
| --- | --- | --- | --- | --- |
| F | 46.90 | 133 | 15.71 | 4.18 |
| Ga | 44.97 | 365 | 3.39 | 0.89 |
| Sb | 42.05 | 343 | 1.03 | 0.27 |

Limits and warnings
The motion is harmonic, so the peaks are symmetric. These values have no error bar of their own.
With the force constants interpolated between the supercell's own wave vectors, S6 has imaginary modes down to 0.29i THz, which are left out of any sum that meets them. At q = (−1/21, 2/21, 2/21) in the conventional cell's reciprocal axes, interpolation gives 0.29i THz, and a supercell that holds that wave vector gives 0.20 THz. So that mode is an artefact of the interpolation.
In S6 43% of the rms force at 600 K isn't harmonic, so its values at that temperature and above are rough.
No separate long-range electric term is added to the phonons, so the splitting of longitudinal from transverse optical modes is missing at Γ and rough near it.

Wall time and hardware
The phonons, the pair distributions and the neutron spectra together, in the learned potential, for S6 (56 atoms in the cell): 114 s on one H100 and 20 CPU cores, both shared with up to five other calculations.
